# The study of a defect in HSE06 for S58: Si3SnHgSe9

Its self-consistent runs, the preliminary ones and those for corrections included. Energies and band edges depend on the cutoff and k-points, and different programs and functionals share no zero. A gap that is reported also takes in k-points off these meshes
| Program | Functional | Cutoff (eV) | Cell | Å³/atom | k-points | Energy (eV) | Band edges on its mesh (eV) | Pressure (GPa) | Largest force (eV/Å) |
| --- | --- | --- | --- | --- | --- | --- | --- | --- | --- |
| Our DFT code | r2scan+rvv10 | 500 | Hg2Sn2Si6Se18 | 27.254 | 10 | −142148.78457 | 5.9156 7.4682 | −0.067 | 0.0352 |
| Our DFT code | r2scan+rvv10 | 500 | Hg2Sn2Si6Se18 | 27.185 | 10 | −142148.78661 | 5.9335 7.5111 | −0.000 | 0.0024 |
| Our DFT code | r2scan+rvv10 | 500 | Hg2Sn2Si6Se18 | 27.185 | 32 | −142148.79029 | 5.9332 7.5110 | 0.000 | 0.0043 |
| Our DFT code | r2scan (the frozen core as stored) | 500 | Hg2Sn2Si6Se18 | 27.185 | 10 | −142185.69210 | 5.9460 7.5390 | 0.703 | 0.0723 |
| Our DFT code | r2scan (the frozen core as stored) | 500 | Hg2Sn2Si6Se18 | 27.185 | 32 | −142185.69562 | 5.9457 7.5390 | 0.703 | 0.0712 |
| Our DFT code | r2scan (the frozen core as stored) | 500 | Hg2Sn2Si6Se18 | 27.185 | 32 | −142185.69562 | 5.9457 7.5390 |  |  |
| Our DFT code | hse06 (the frozen core as stored) | 500 | Hg2Sn2Si6Se18 | 27.185 | 5 | −141988.75886 | 5.6565 7.7462 |  |  |
| Our DFT code | r2scan (the frozen core as stored) | 500 | Hg2Sn2Si6Se18 | 27.185 | 16 | −142185.69507 | 5.9457 7.5390 | 0.703 | 0.0713 |
| VASP | r2scan | 330 | Hg2Sn2Si6Se18 | 27.185 | 16 | −470.31974 |  | 0.652 | 0.0686 |
| VASP | r2scan+rvv10 | 330 | Hg2Sn2Si6Se18 | 27.185 | 16 | −465.55036 |  | 0.024 | 0.0583 |
| Our DFT code | r2scan | 500 | Hg2Sn2Si6Se18 | 27.185 | 10 | −142185.68903 | 5.9495 7.5449 | 0.746 | 0.0586 |
| Our DFT code | r2scan | 500 | Hg2Sn2Si6Se18 | 27.185 | 32 | −142185.69254 | 5.9491 7.5449 | 0.747 | 0.0564 |
| Our DFT code | r2scan | 500 | Hg2Sn2Si6Se18 | 27.185 | 10 | −142185.68903 | 5.9495 7.5449 |  |  |
| Our DFT code | r2scan | 500 | Hg2Sn2Si6Se18 | 27.185 | 14 | −142185.69087 | 5.9493 7.5449 |  |  |

Its other runs
| Program | Run | Functional | Cutoff or basis | Atoms | k-mesh | Charge | Energy (eV) | Levels round the gap (eV) |
| --- | --- | --- | --- | --- | --- | --- | --- | --- |
| VASP | supercell | pbesol | 300 eV | 84 | one point |  | −368.04528 | 2.016 2.108 3.742 3.750 |
| VASP | supercell | pbesol | 300 eV | 84 | one point | -1 | −364.35778 | 2.064 2.082 3.659 3.663 |
| VASP | supercell | pbesol | 300 eV | 84 | one point | -1 | −364.32868 | 2.135 2.174 3.659 3.669 |
| VASP | supercell | pbesol | 300 eV | 84 | one point | -1 | −364.23734 | 2.128 2.201 3.678 3.734 |
| VASP | supercell | pbesol | 300 eV | 84 | one point | +1 | −368.41832 | 1.956 1.966 1.996 3.738 |
| VASP | supercell | pbesol | 300 eV | 84 | one point | +1 | −368.41998 | 1.954 1.967 1.997 3.741 |
| VASP | supercell | pbesol | 300 eV | 84 | one point | +1 | −368.42128 | 1.959 1.976 2.001 3.742 |
| VASP | supercell | pbesol | 300 eV | 84 | one point |  | −366.42443 | 1.974 1.997 3.713 3.719; 2.001 2.011 2.050 3.716 |
| VASP | supercell | pbesol | 300 eV | 84 | one point |  | −366.42097 | 1.974 1.995 3.715 3.720; 2.001 2.011 2.047 3.718 |
| VASP | supercell | r2scan+rvv10 | 330 eV | 84 | one point |  | −1396.53445 | 2.011 2.132 4.073 4.075 |
| VASP | supercell | r2scan+rvv10 | 330 eV | 84 | one point | -1 | −1392.64501 | 2.071 2.086 3.971 3.981 |
| VASP | supercell distorted for a carrier | pbesol | 300 eV | 84 | one point | -1 | −364.00457 | 2.171 2.528 3.597 3.617 |
| VASP | supercell distorted for a carrier | pbesol | 300 eV | 84 | one point | -1 | −364.04576 | 2.107 2.566 3.594 3.609 |
| VASP | supercell distorted for a carrier | pbesol | 300 eV | 84 | one point | -1 | −364.12895 | 2.099 2.357 3.631 3.650 |
| VASP | supercell distorted for a carrier | r2scan+rvv10 | 330 eV | 84 | one point | -1 | −1392.35634 | 2.114 2.558 3.882 3.903 |
| VASP | supercell distorted for a carrier | r2scan+rvv10 | 330 eV | 84 | one point | -1 | −1392.32263 | 2.115 2.590 3.887 3.909 |
| VASP | supercell | pbesol | 300 eV | 84 | one point | -1 | −364.35969 | 2.059 2.082 3.668 3.671 |
| VASP | supercell | pbesol | 300 eV | 84 | one point | -1 | −364.35985 | 2.061 2.085 3.665 3.671 |
| VASP | supercell | hse06 | 330 eV | 84 | one point | -1 | −413.17847 | 1.709 1.755 4.236 4.247 |
| VASP | supercell | hse06 | 330 eV | 84 | one point |  | −417.28613 | 1.696 1.802 4.344 4.347 |
| VASP | supercell | hse06 | 330 eV | 84 | one point |  | −415.01701 | 1.637 1.730 4.330 4.349; 1.648 1.738 2.097 4.330 |
